# A search for the full decomposition for F3-15: ZnFeNiI6

Its self-consistent runs, the preliminary ones and those for corrections included. Energies and band edges depend on the cutoff and k-points, and different programs and functionals share no zero
| Program | Functional | Cutoff (eV) | Cell | Å³/atom | k-points | Energy (eV) | Pressure (GPa) | Largest force (eV/Å) |
| --- | --- | --- | --- | --- | --- | --- | --- | --- |
| VASP | r2scan+rvv10 (spin) | 500 | Fe2I4 | 43.465 | 6 | −129.61739 |  | 0.1242 |
| VASP | r2scan+rvv10 (spin) | 600 | Fe2I4 | 36.741 | 6 | −129.87530 | −0.025 | 0.0017 |
| VASP | r2scan+rvv10 (spin) | 600 | Fe2I4 | 36.615 | 6 | −129.87542 | 0.017 | 0.0024 |
| VASP | r2scan+rvv10 | 500 | Fe2I4 | 36.615 | 8 | −125.09241 |  | 1.5172 |
| VASP | r2scan+rvv10 (spin) | 500 | Fe2I4 | 36.615 | 8 | −129.78025 |  | 0.0238 |
| VASP | r2scan+rvv10 (spin) | 500 | Fe2I4 | 36.615 | 8 | −129.34293 |  | 0.2015 |
| VASP | r2scan+rvv10 (spin) | 500 | Fe4I8 | 36.615 | 8 | −259.59832 |  | 0.0259 |
| VASP | r2scan+rvv10 (spin) | 500 | Fe2I4 | 36.615 | 12 | −129.78137 |  | 0.0242 |
| VASP | r2scan+rvv10 (spin) | 500 | Fe4I8 | 36.615 | 10 | −258.79277 |  | 0.6674 |
| VASP | r2scan+rvv10 (spin) | 500 | Fe2I4 | 36.615 | 11 | −129.77487 |  | 0.0197 |
| VASP | r2scan+rvv10 (spin) | 500 | Fe4I8 | 36.615 | 6 | −259.57668 |  | 0.0182 |
| VASP | r2scan+rvv10 (spin) | 500 | Fe2I4 | 36.615 | 8 | −129.77435 |  | 0.0204 |
| VASP | r2scan+rvv10 (spin) | 600 | Fe4I8 | 36.615 | 21 | −259.84224 | −0.107 | 0.0173 |
| VASP | r2scan+rvv10 (spin) | 500 | Fe2I4 | 43.465 | 15 | −129.62694 |  | 0.1186 |
| VASP | r2scan+rvv10 (spin) | 500 | Fe2I4 | 43.465 | 15 | −129.21997 |  | 0.0647 |
| VASP | r2scan+rvv10 (spin) | 500 | Fe4I8 | 43.465 | 18 | −258.47339 |  | 0.6695 |
| VASP | r2scan+rvv10 (spin) | 500 | Fe2I4 | 43.465 | 17 | −129.62748 |  | 0.1183 |
| VASP | r2scan+rvv10 (spin) | 500 | Ni1I2 | 31.645 | 10 | −62.00723 |  | 0.0360 |
| VASP | r2scan+rvv10 (spin) | 600 | Ni1I2 | 30.283 | 8 | −62.02016 | −0.007 | 0.0027 |
| VASP | r2scan+rvv10 (spin) | 600 | Ni1I2 | 29.534 | 10 | −62.05691 | 0.017 | 0.0041 |
| VASP | r2scan+rvv10 (spin) | 600 | Ni1I2 | 29.534 | 35 | −62.05721 | 0.094 | 0.0042 |
| VASP | r2scan+rvv10 | 500 | Ni1I2 | 29.534 | 16 | −61.14193 |  | 0.2919 |
| VASP | r2scan+rvv10 (spin) | 500 | Ni1I2 | 29.534 | 16 | −62.02269 |  | 0.0076 |
| VASP | r2scan+rvv10 (spin) | 500 | Ni2I4 | 29.534 | 20 | −123.99535 |  | 0.0315 |
| VASP | r2scan+rvv10 (spin) | 500 | Ni2I4 | 29.534 | 10 | −124.07181 |  | 0.0056 |
| VASP | r2scan+rvv10 (spin) | 500 | Ni1I2 | 29.534 | 20 | −62.02519 |  | 0.0069 |
| VASP | r2scan+rvv10 (spin) | 500 | Ni2I4 | 29.534 | 21 | −124.01363 |  | 0.0403 |
| VASP | r2scan+rvv10 (spin) | 600 | Ni2I4 | 29.534 | 20 | −124.13534 | 0.014 | 0.0090 |
| VASP | r2scan+rvv10 (spin) | 500 | Zn16I32 | 40.875 | 3 | −946.56998 |  | 0.0246 |
| VASP | r2scan+rvv10 | 600 | Zn16I32 | 37.110 | 3 | −947.02758 | 0.010 | 0.0021 |
| VASP | r2scan+rvv10 | 600 | Zn16I32 | 37.110 | 5 | −947.13273 | −0.061 | 0.0105 |
| VASP | r2scan+rvv10 (spin) | 500 | Fe8Ni1 | 11.625 | 15 | −134.06046 |  | 0.2262 |
| VASP | r2scan+rvv10 (spin) | 600 | Fe8Ni1 | 11.314 | 15 | −134.66589 | −0.147 | 0.0017 |
| VASP | r2scan+rvv10 | 500 | Fe8Ni1 | 11.314 | 48 | −124.21057 |  | 0.2857 |
| VASP | r2scan+rvv10 (spin) | 500 | Fe8Ni1 | 11.314 | 48 | −134.19112 |  | 0.1434 |
| VASP | r2scan+rvv10 (spin) | 500 | Fe8Ni1 | 11.314 | 48 | −131.32563 |  | 0.8798 |
| VASP | r2scan+rvv10 (spin) | 500 | Fe8Ni1 | 11.314 | 48 | −134.19112 |  | 0.1428 |
| VASP | r2scan+rvv10 (spin) | 500 | Fe8Ni1 | 11.314 | 104 | −131.21031 |  | 0.7954 |
| VASP | r2scan+rvv10 (spin) | 500 | Fe8Ni1 | 11.314 | 48 | −131.32563 |  | 0.8796 |
| VASP | r2scan+rvv10 (spin) | 500 | Fe16Ni2 | 11.314 | 34 | −263.83687 |  | 0.5929 |
| VASP | r2scan+rvv10 (spin) | 500 | Fe8Ni1 | 11.314 | 49 | −134.16830 |  | 0.1531 |
| VASP | r2scan+rvv10 (spin) | 500 | Fe16Ni2 | 11.314 | 34 | −263.83687 |  | 0.5930 |
| VASP | r2scan+rvv10 (spin) | 600 | Fe8Ni1 | 11.314 | 78 | −134.72317 | 2.320 | 0.1276 |
| VASP | r2scan+rvv10 (spin) | 600 | Fe8Ni1 | 11.438 | 78 | −134.73354 | 0.140 | 0.0076 |
| VASP | r2scan+rvv10 (spin) | 500 | Zn22Ni4 | 13.270 | 4 | −240.90787 |  | 0.0368 |
| VASP | r2scan+rvv10 | 600 | Zn22Ni4 | 13.002 | 4 | −241.05957 | 0.029 | 0.0136 |
| VASP | r2scan+rvv10 (spin) | 500 | Zn22Ni4 | 13.002 | 10 | −240.84921 |  | 0.0583 |
| VASP | r2scan+rvv10 | 500 | Zn22Ni4 | 13.002 | 10 | −240.84922 |  | 0.0631 |
| VASP | r2scan+rvv10 | 600 | Zn22Ni4 | 13.002 | 16 | −240.87575 | 0.092 | 0.0669 |
| VASP | r2scan+rvv10 (spin) | 500 | Zn1Ni1 | 11.581 | 30 | −21.33006 |  | 0.0000 |
| VASP | r2scan+rvv10 | 600 | Zn1Ni1 | 11.433 | 90 | −21.37925 | 0.107 | 0.0000 |
| VASP | r2scan+rvv10 (spin) | 500 | Zn1Ni1 | 11.433 | 164 | −21.35318 |  | 0.0000 |
| VASP | r2scan+rvv10 | 500 | Zn1Ni1 | 11.433 | 164 | −21.35317 |  | 0.0000 |
| VASP | r2scan+rvv10 | 600 | Zn1Ni1 | 11.433 | 420 | −21.38068 | 0.105 | 0.0000 |
| VASP | r2scan+rvv10 (spin) | 500 | Fe7Ni1 | 11.604 | 8 | −119.01805 |  | 0.0000 |
| VASP | r2scan+rvv10 (spin) | 600 | Fe7Ni1 | 11.485 | 10 | −119.44131 | 0.216 | 0.0000 |
| VASP | r2scan+rvv10 | 500 | Fe7Ni1 | 11.485 | 20 | −109.80373 |  | 0.0000 |
| VASP | r2scan+rvv10 (spin) | 500 | Fe7Ni1 | 11.485 | 20 | −118.94955 |  | 0.0000 |
| VASP | r2scan+rvv10 (spin) | 500 | Fe7Ni1 | 11.485 | 20 | −114.26753 |  | 0.0000 |
| VASP | r2scan+rvv10 (spin) | 500 | Fe7Ni1 | 11.485 | 20 | −118.94956 |  | 0.0000 |
| VASP | r2scan+rvv10 (spin) | 500 | Fe7Ni1 | 11.485 | 100 | −115.99960 |  | 0.0000 |
| VASP | r2scan+rvv10 (spin) | 500 | Fe7Ni1 | 11.485 | 40 | −117.37112 |  | 0.0000 |
| VASP | r2scan+rvv10 (spin) | 500 | Fe14Ni2 | 11.485 | 14 | −232.94704 |  | 0.2800 |
| VASP | r2scan+rvv10 (spin) | 500 | Fe7Ni1 | 11.485 | 22 | −118.97155 |  | 0.0000 |
| VASP | r2scan+rvv10 (spin) | 500 | Fe14Ni2 | 11.485 | 24 | −233.27320 |  | 0.6652 |
| VASP | r2scan+rvv10 (spin) | 600 | Fe7Ni1 | 11.485 | 29 | −119.43291 | −0.558 | 0.0000 |
| VASP | r2scan+rvv10 (spin) | 500 | Zn7Ni3 | 12.439 | 18 | −98.29750 |  | 0.0647 |
| VASP | r2scan+rvv10 | 600 | Zn7Ni3 | 12.254 | 23 | −98.38927 | 0.127 | 0.0060 |
| VASP | r2scan+rvv10 (spin) | 500 | Zn7Ni3 | 12.254 | 58 | −98.26445 |  | 0.0489 |
| VASP | r2scan+rvv10 | 500 | Zn7Ni3 | 12.254 | 58 | −98.26445 |  | 0.0505 |
| VASP | r2scan+rvv10 | 600 | Zn7Ni3 | 12.254 | 112 | −98.35817 | 0.008 | 0.0259 |
